# The study of a defect for S1: PoPtO3

Its self-consistent runs, the preliminary ones and those for corrections included. Energies and band edges depend on the cutoff and k-points, and different programs and functionals share no zero. A gap that is reported also takes in k-points off these meshes. More runs aren't shown, and the results use them
| Program | Functional | Cutoff (eV) | Cell | Å³/atom | k-points | Energy (eV) | Band edges on its mesh (eV) | Pressure (GPa) | Largest force (eV/Å) |
| --- | --- | --- | --- | --- | --- | --- | --- | --- | --- |
| Our DFT code | r2scan+rvv10 | 500 | Pt4Po4O12 | 14.373 | 12 | −124547.83575 | 12.5474 13.9265 | −0.483 | 0.0583 |
| VASP | r2scan+rvv10 | 420 | Pb1 | 31.126 | 72 | −55.89972 |  | −0.529 | 0.0000 |
| VASP | r2scan+rvv10 | 420 | Pt1 | 15.293 | 120 | −51.34876 |  | −1.161 | 0.0000 |
| Our DFT code | r2scan+rvv10 (spin) | 500 | Pt6O8 | 12.548 | 8 | −79736.52355 |  | −3.067 | 0.0000 |
| Our DFT code | r2scan+rvv10 | 500 | Pt6O8 | 12.393 | 10 | −79736.40026 |  | 0.147 | 0.0000 |
| Our DFT code | r2scan+rvv10 (spin) | 420 | Pt6O8 | 12.393 | 10 | −79736.48803 |  | −0.019 | 0.0000 |
| Our DFT code | r2scan+rvv10 | 420 | Pt6O8 | 12.393 | 10 | −79736.48288 |  | −0.020 | 0.0000 |
| Our DFT code | r2scan+rvv10 (spin) | 420 | Pt6O8 | 12.393 | 16 | −79736.48288 |  | −0.018 | 0.0000 |
| Our DFT code | r2scan+rvv10 (spin) | 420 | Pt6O8 | 12.393 | 20 | −79736.48806 |  | −0.019 | 0.0000 |
| Our DFT code | r2scan+rvv10 | 500 | Pt6O8 | 12.393 | 28 | −79736.49454 |  | 0.049 | 0.0000 |
| Our DFT code | r2scan+rvv10 (spin) | 500 | Pt4Pb2O8 | 13.366 | 36 | −78508.08245 |  | −2.332 | 0.1779 |
| Our DFT code | r2scan+rvv10 (spin) | 500 | Pt4Pb2O8 | 13.068 | 42 | −78508.17873 |  | 0.063 | 0.0484 |
| Our DFT code | r2scan+rvv10 (spin) | 420 | Pt4Pb2O8 | 13.068 | 61 | −78508.20683 |  | −0.099 | 0.0560 |
| Our DFT code | r2scan+rvv10 | 420 | Pt4Pb2O8 | 13.068 | 61 | −78508.20682 |  | −0.102 | 0.0552 |
| Our DFT code | r2scan+rvv10 | 500 | Pt4Pb2O8 | 13.068 | 290 | −78508.20930 |  | −0.079 | 0.0547 |

Its other runs
| Program | Run | Functional | Cutoff or basis | Atoms | k-mesh | Charge | Energy (eV) | Levels round the gap (eV) |
| --- | --- | --- | --- | --- | --- | --- | --- | --- |
| VASP | supercell | pbesol | 300 eV | 80 | one point |  | −480.02140 | 6.235 6.250 7.863 7.993 |
| VASP | supercell | pbesol | 300 eV | 80 | one point | -2 | −467.28628 | 6.174 6.624 7.766 7.865 |
| VASP | supercell | pbesol | 300 eV | 80 | one point |  | −480.36454 | 6.067 6.141 6.490 7.783 |
| VASP | supercell | pbesol | 300 eV | 80 | one point |  | −480.36450 | 6.068 6.140 6.492 7.783 |
| VASP | supercell | pbesol | 300 eV | 80 | one point |  | −480.35878 | 6.069 6.140 6.485 7.783 |
| VASP | supercell | pbesol | 300 eV | 80 | one point | -1 | −473.89068 | 6.144 6.457 7.774 7.872; 6.093 6.158 6.588 7.782 |
| VASP | supercell | pbesol | 300 eV | 80 | one point | -1 | −473.89116 | 6.144 6.459 7.776 7.872; 6.092 6.158 6.591 7.783 |
| VASP | supercell | r2scan+rvv10 | 420 eV | 80 | one point |  | −2110.67772 | 5.747 5.874 7.840 7.954 |
| VASP | supercell | r2scan+rvv10 | 420 eV | 80 | one point | -2 | −2094.83791 | 5.786 6.308 7.799 7.877 |
| VASP | supercell | r2scan+rvv10 | 420 eV | 80 | one point |  | −2107.33087 | 5.712 5.732 6.228 7.809 |
| VASP | supercell | r2scan+rvv10 | 420 eV | 80 | one point | -1 | −2101.16705 | 5.729 6.122 7.809 7.888; 5.732 5.767 6.371 7.818 |
| VASP | supercell distorted for a carrier | pbesol | 300 eV | 80 | one point | -2 | −467.10260 | 6.234 6.848 7.776 7.869 |
| VASP | supercell distorted for a carrier | pbesol | 300 eV | 80 | one point | -2 | −467.10875 | 6.245 6.854 7.779 7.868 |
| VASP | supercell distorted for a carrier | pbesol | 300 eV | 80 | one point | -2 | −467.10398 | 6.238 6.847 7.778 7.875 |
| VASP | supercell distorted for a carrier | pbesol | 300 eV | 80 | one point | -2 | −467.12429 | 6.234 6.844 7.780 7.869 |
| VASP | supercell distorted for a carrier | pbesol | 300 eV | 80 | one point | -2 | −466.31528 | 6.343 6.693 7.765 7.857 |
| VASP | supercell distorted for a carrier | r2scan+rvv10 | 420 eV | 80 | one point | -2 | −2094.64243 | 5.844 6.556 7.811 7.883 |
| VASP | supercell | pbesol | 300 eV | 80 | one point | -2 | −467.28662 | 6.173 6.628 7.766 7.864 |
